# Phonons of S3122 in DFT: SiMo3H22

Calculated with VASP (r²SCAN+rVV10) and phonopy.

## The displacements

| Run | Atom | Displacement (Å) | Energy above the undisplaced cell (meV) | Restoring force over displacement (eV/Å²) | Electronic steps |
| --- | --- | --- | --- | --- | --- |
| 1 | H 1 | −0.0078 0.0184 0.0000 | 1.83 | 7.985 | 11 |
| 2 | H 1 | 0.0034 0.0003 0.0197 | 2.62 | 12.543 | 11 |
| 3 | H 1 | 0.0200 −0.0000 0.0001 | 0.54 | 1.776 | 11 |
| 4 | H 4 | −0.0078 0.0184 0.0000 | 0.25 | 1.361 | 11 |
| 5 | H 4 | 0.0034 0.0003 0.0197 | 2.51 | 12.410 | 11 |
| 6 | H 4 | 0.0200 −0.0000 0.0001 | 0.37 | 1.910 | 11 |
| 7 | H 7 | −0.0078 0.0184 0.0000 | 0.09 | 2.750 | 10 |
| 8 | H 7 | 0.0034 0.0003 0.0197 | 1.10 | 4.716 | 11 |
| 9 | H 7 | 0.0200 −0.0000 0.0001 | 2.25 | 8.627 | 10 |
| 10 | H 10 | −0.0078 0.0184 0.0000 | 2.23 | 11.683 | 10 |
| 11 | H 10 | 0.0034 0.0003 0.0197 | 1.35 | 5.701 | 10 |
| 12 | H 10 | 0.0200 −0.0000 0.0001 | 0.37 | 1.477 | 11 |
| 13 | H 13 | −0.0078 0.0184 0.0000 | 1.03 | 4.268 | 11 |
| 14 | H 13 | 0.0034 0.0003 0.0197 | 0.50 | 4.089 | 11 |
| 15 | H 13 | 0.0200 −0.0000 0.0001 | 1.27 | 5.143 | 10 |
| 16 | H 16 | −0.0078 0.0184 0.0000 | 1.23 | 5.447 | 10 |
| 17 | H 16 | 0.0034 0.0003 0.0197 | 0.86 | 2.834 | 11 |
| 18 | H 16 | 0.0200 −0.0000 0.0001 | 1.64 | 8.692 | 12 |
| 19 | H 19 | −0.0078 0.0184 0.0000 | 1.34 | 9.360 | 10 |
| 20 | H 19 | 0.0034 0.0003 0.0197 | 2.51 | 11.362 | 11 |
| 21 | H 19 | 0.0200 −0.0000 0.0001 | 0.27 | 0.912 | 11 |
| 22 | H 22 | −0.0078 0.0184 0.0000 | 0.49 | 2.362 | 11 |
| 23 | H 22 | 0.0034 0.0003 0.0197 | 3.15 | 15.095 | 11 |
| 24 | H 22 | 0.0200 −0.0000 0.0001 | 0.40 | 1.891 | 11 |
| 25 | H 25 | −0.0078 0.0184 0.0000 | 0.96 | 3.685 | 11 |
| 26 | H 25 | 0.0034 0.0003 0.0197 | 1.98 | 8.321 | 10 |
| 27 | H 25 | 0.0200 −0.0000 0.0001 | 0.05 | 1.436 | 11 |
| 28 | H 28 | −0.0078 0.0184 0.0000 | 2.32 | 13.530 | 11 |
| 29 | H 28 | 0.0034 0.0003 0.0197 | 0.91 | 5.190 | 11 |
| 30 | H 28 | 0.0200 −0.0000 0.0001 | 0.34 | 1.229 | 11 |
| 31 | H 31 | −0.0078 0.0184 0.0000 | 1.92 | 10.257 | 10 |
| 32 | H 31 | 0.0034 0.0003 0.0197 | 1.22 | 4.938 | 11 |
| 33 | H 31 | 0.0200 −0.0000 0.0001 | 0.36 | 2.093 | 11 |
| 34 | H 34 | −0.0078 0.0184 0.0000 | 3.00 | 14.931 | 11 |
| 35 | H 34 | 0.0034 0.0003 0.0197 | 3.68 | 18.334 | 11 |
| 36 | H 34 | 0.0200 −0.0000 0.0001 | 0.06 | 0.315 | 11 |
| 37 | H 37 | −0.0078 0.0184 0.0000 | 1.42 | 7.770 | 10 |
| 38 | H 37 | 0.0034 0.0003 0.0197 | 1.43 | 8.365 | 11 |
| 39 | H 37 | 0.0200 −0.0000 0.0001 | 0.32 | 1.568 | 11 |
| 40 | H 40 | −0.0078 0.0184 0.0000 | 0.98 | 4.118 | 10 |
| 41 | H 40 | 0.0034 0.0003 0.0197 | 0.44 | 3.204 | 11 |
| 42 | H 40 | 0.0200 −0.0000 0.0001 | 1.55 | 9.012 | 10 |
| 43 | H 43 | −0.0078 0.0184 0.0000 | 0.67 | 5.012 | 10 |
| 44 | H 43 | 0.0034 0.0003 0.0197 | 0.46 | 5.132 | 10 |
| 45 | H 43 | 0.0200 −0.0000 0.0001 | 0.77 | 4.274 | 11 |
| 46 | H 46 | −0.0078 0.0184 0.0000 | 0.56 | 5.079 | 10 |
| 47 | H 46 | 0.0034 0.0003 0.0197 | −0.00 | 3.146 | 10 |
| 48 | H 46 | 0.0200 −0.0000 0.0001 | 1.16 | 6.441 | 12 |
| 49 | H 49 | −0.0078 0.0184 0.0000 | 1.40 | 4.967 | 11 |
| 50 | H 49 | 0.0034 0.0003 0.0197 | 3.71 | 17.163 | 11 |
| 51 | H 49 | 0.0200 −0.0000 0.0001 | 0.28 | 1.301 | 11 |
| 52 | H 52 | −0.0078 0.0184 0.0000 | 2.59 | 12.229 | 11 |
| 53 | H 52 | 0.0034 0.0003 0.0197 | 0.63 | 3.121 | 11 |
| 54 | H 52 | 0.0200 −0.0000 0.0001 | 0.22 | 1.318 | 11 |
| 55 | H 55 | −0.0078 0.0184 0.0000 | 0.94 | 4.178 | 11 |
| 56 | H 55 | 0.0034 0.0003 0.0197 | 2.57 | 16.145 | 11 |
| 57 | H 55 | 0.0200 −0.0000 0.0001 | 0.08 | 1.304 | 11 |
| 58 | H 58 | −0.0078 0.0184 0.0000 | 2.09 | 10.207 | 11 |
| 59 | H 58 | 0.0034 0.0003 0.0197 | 1.88 | 8.897 | 10 |
| 60 | H 58 | 0.0200 −0.0000 0.0001 | 0.10 | 0.832 | 10 |
| 61 | H 61 | −0.0078 0.0184 0.0000 | 2.92 | 14.665 | 11 |
| 62 | H 61 | 0.0034 0.0003 0.0197 | 3.53 | 17.664 | 11 |
| 63 | H 61 | 0.0200 −0.0000 0.0001 | 0.06 | 0.260 | 11 |
| 64 | H 64 | −0.0078 0.0184 0.0000 | 1.75 | 9.332 | 10 |
| 65 | H 64 | 0.0034 0.0003 0.0197 | 2.25 | 14.265 | 11 |
| 66 | H 64 | 0.0200 −0.0000 0.0001 | 0.22 | 1.281 | 11 |
| 67 | Si 67 | −0.0078 0.0184 0.0000 | 4.22 | 21.997 | 11 |
| 68 | Si 67 | 0.0034 0.0003 0.0197 | 4.29 | 24.192 | 11 |
| 69 | Si 67 | 0.0200 −0.0000 0.0001 | 1.76 | 8.909 | 10 |
| 70 | Mo 70 | −0.0078 0.0184 0.0000 | 3.65 | 25.828 | 12 |
| 71 | Mo 70 | 0.0034 0.0003 0.0197 | 8.48 | 33.131 | 10 |
| 72 | Mo 70 | 0.0200 −0.0000 0.0001 | 7.58 | 32.052 | 11 |
| 73 | Mo 73 | −0.0078 0.0184 0.0000 | 7.33 | 25.563 | 12 |
| 74 | Mo 73 | 0.0034 0.0003 0.0197 | 5.14 | 22.566 | 10 |
| 75 | Mo 73 | 0.0200 −0.0000 0.0001 | 2.82 | 21.937 | 12 |
| 76 | Mo 76 | −0.0078 0.0184 0.0000 | 6.34 | 29.080 | 11 |
| 77 | Mo 76 | 0.0034 0.0003 0.0197 | 4.56 | 25.984 | 10 |
| 78 | Mo 76 | 0.0200 −0.0000 0.0001 | 5.02 | 23.275 | 11 |
| 79 | H 1 | 0.0078 −0.0184 −0.0000 | 1.19 | 7.129 | 10 |
| 80 | H 1 | −0.0034 −0.0003 −0.0197 | 2.30 | 12.083 | 11 |
| 81 | H 1 | −0.0200 0.0000 −0.0001 | 0.15 | 1.658 | 11 |
| 82 | H 4 | 0.0078 −0.0184 −0.0000 | 0.30 | 1.381 | 11 |
| 83 | H 4 | −0.0034 −0.0003 −0.0197 | 2.65 | 13.356 | 11 |
| 84 | H 4 | −0.0200 0.0000 −0.0001 | 0.40 | 1.904 | 11 |
| 85 | H 7 | 0.0078 −0.0184 −0.0000 | 1.03 | 2.839 | 10 |
| 86 | H 7 | −0.0034 −0.0003 −0.0197 | 0.77 | 4.661 | 11 |
| 87 | H 7 | −0.0200 0.0000 −0.0001 | 1.22 | 8.702 | 10 |
| 88 | H 10 | 0.0078 −0.0184 −0.0000 | 2.63 | 12.598 | 11 |
| 89 | H 10 | −0.0034 −0.0003 −0.0197 | 0.85 | 5.280 | 10 |
| 90 | H 10 | −0.0200 0.0000 −0.0001 | 0.19 | 1.309 | 11 |
| 91 | H 13 | 0.0078 −0.0184 −0.0000 | 0.70 | 4.375 | 11 |
| 92 | H 13 | −0.0034 −0.0003 −0.0197 | 1.16 | 4.216 | 11 |
| 93 | H 13 | −0.0200 0.0000 −0.0001 | 0.79 | 5.181 | 10 |
| 94 | H 16 | 0.0078 −0.0184 −0.0000 | 0.92 | 5.292 | 10 |
| 95 | H 16 | −0.0034 −0.0003 −0.0197 | 0.25 | 2.737 | 11 |
| 96 | H 16 | −0.0200 0.0000 −0.0001 | 1.85 | 8.737 | 12 |
| 97 | H 19 | 0.0078 −0.0184 −0.0000 | 2.44 | 9.515 | 10 |
| 98 | H 19 | −0.0034 −0.0003 −0.0197 | 1.75 | 9.981 | 11 |
| 99 | H 19 | −0.0200 0.0000 −0.0001 | 0.08 | 0.869 | 11 |
| 100 | H 22 | 0.0078 −0.0184 −0.0000 | 0.46 | 2.373 | 11 |
| 101 | H 22 | −0.0034 −0.0003 −0.0197 | 3.16 | 16.481 | 11 |
| 102 | H 22 | −0.0200 0.0000 −0.0001 | 0.36 | 1.890 | 11 |
| 103 | H 25 | 0.0078 −0.0184 −0.0000 | 0.50 | 3.591 | 11 |
| 104 | H 25 | −0.0034 −0.0003 −0.0197 | 1.41 | 8.652 | 10 |
| 105 | H 25 | −0.0200 0.0000 −0.0001 | 0.54 | 1.460 | 10 |
| 106 | H 28 | 0.0078 −0.0184 −0.0000 | 3.29 | 14.518 | 11 |
| 107 | H 28 | −0.0034 −0.0003 −0.0197 | 1.16 | 5.124 | 11 |
| 108 | H 28 | −0.0200 0.0000 −0.0001 | 0.18 | 1.364 | 11 |
| 109 | H 31 | 0.0078 −0.0184 −0.0000 | 2.09 | 9.743 | 10 |
| 110 | H 31 | −0.0034 −0.0003 −0.0197 | 0.89 | 5.656 | 11 |
| 111 | H 31 | −0.0200 0.0000 −0.0001 | 0.48 | 2.099 | 11 |
| 112 | H 34 | 0.0078 −0.0184 −0.0000 | 2.94 | 14.759 | 11 |
| 113 | H 34 | −0.0034 −0.0003 −0.0197 | 3.52 | 17.661 | 11 |
| 114 | H 34 | −0.0200 0.0000 −0.0001 | 0.03 | 0.147 | 11 |
| 115 | H 37 | 0.0078 −0.0184 −0.0000 | 1.62 | 7.409 | 10 |
| 116 | H 37 | −0.0034 −0.0003 −0.0197 | 1.75 | 7.570 | 11 |
| 117 | H 37 | −0.0200 0.0000 −0.0001 | 0.31 | 1.565 | 11 |
| 118 | H 40 | 0.0078 −0.0184 −0.0000 | 0.66 | 4.093 | 10 |
| 119 | H 40 | −0.0034 −0.0003 −0.0197 | 0.84 | 3.171 | 11 |
| 120 | H 40 | −0.0200 0.0000 −0.0001 | 2.04 | 8.911 | 10 |
| 121 | H 43 | 0.0078 −0.0184 −0.0000 | 1.31 | 4.871 | 10 |
| 122 | H 43 | −0.0034 −0.0003 −0.0197 | 1.56 | 4.970 | 10 |
| 123 | H 43 | −0.0200 0.0000 −0.0001 | 0.94 | 4.286 | 11 |
| 124 | H 46 | 0.0078 −0.0184 −0.0000 | 1.49 | 5.119 | 10 |
| 125 | H 46 | −0.0034 −0.0003 −0.0197 | 1.26 | 3.143 | 10 |
| 126 | H 46 | −0.0200 0.0000 −0.0001 | 1.42 | 6.477 | 12 |
| 127 | H 49 | 0.0078 −0.0184 −0.0000 | 0.53 | 4.681 | 11 |
| 128 | H 49 | −0.0034 −0.0003 −0.0197 | 3.48 | 18.822 | 11 |
| 129 | H 49 | −0.0200 0.0000 −0.0001 | 0.24 | 1.304 | 11 |
| 130 | H 52 | 0.0078 −0.0184 −0.0000 | 2.48 | 13.189 | 11 |
| 131 | H 52 | −0.0034 −0.0003 −0.0197 | 0.64 | 3.204 | 11 |
| 132 | H 52 | −0.0200 0.0000 −0.0001 | 0.31 | 1.321 | 11 |
| 133 | H 55 | 0.0078 −0.0184 −0.0000 | 0.79 | 4.431 | 11 |
| 134 | H 55 | −0.0034 −0.0003 −0.0197 | 4.16 | 17.526 | 11 |
| 135 | H 55 | −0.0200 0.0000 −0.0001 | 0.45 | 1.357 | 11 |
| 136 | H 58 | 0.0078 −0.0184 −0.0000 | 1.80 | 9.249 | 11 |
| 137 | H 58 | −0.0034 −0.0003 −0.0197 | 1.60 | 8.457 | 10 |
| 138 | H 58 | −0.0200 0.0000 −0.0001 | 0.27 | 1.026 | 10 |
| 139 | H 61 | 0.0078 −0.0184 −0.0000 | 2.98 | 14.849 | 11 |
| 140 | H 61 | −0.0034 −0.0003 −0.0197 | 3.67 | 18.334 | 11 |
| 141 | H 61 | −0.0200 0.0000 −0.0001 | 0.08 | 0.427 | 11 |
| 142 | H 64 | 0.0078 −0.0184 −0.0000 | 1.97 | 9.266 | 10 |
| 143 | H 64 | −0.0034 −0.0003 −0.0197 | 3.10 | 12.529 | 11 |
| 144 | H 64 | −0.0200 0.0000 −0.0001 | 0.28 | 1.254 | 11 |
| 145 | Si 67 | 0.0078 −0.0184 −0.0000 | 4.43 | 21.282 | 10 |
| 146 | Si 67 | −0.0034 −0.0003 −0.0197 | 5.08 | 22.674 | 11 |
| 147 | Si 67 | −0.0200 0.0000 −0.0001 | 1.80 | 8.905 | 10 |
| 148 | Mo 70 | 0.0078 −0.0184 −0.0000 | 6.73 | 26.087 | 12 |
| 149 | Mo 70 | −0.0034 −0.0003 −0.0197 | 4.54 | 31.971 | 10 |
| 150 | Mo 70 | −0.0200 0.0000 −0.0001 | 5.29 | 32.277 | 12 |
| 151 | Mo 73 | 0.0078 −0.0184 −0.0000 | 2.81 | 25.133 | 12 |
| 152 | Mo 73 | −0.0034 −0.0003 −0.0197 | 4.01 | 23.129 | 10 |
| 153 | Mo 73 | −0.0200 0.0000 −0.0001 | 5.86 | 21.446 | 12 |
| 154 | Mo 76 | 0.0078 −0.0184 −0.0000 | 5.52 | 30.243 | 12 |
| 155 | Mo 76 | −0.0034 −0.0003 −0.0197 | 6.02 | 26.832 | 10 |
| 156 | Mo 76 | −0.0200 0.0000 −0.0001 | 4.24 | 23.026 | 11 |

## The run that the report quotes

```
DAV:   4    -0.481506896106E+03   -0.36559E-01   -0.16763E-01  3952   0.163E+00    0.126E+00
DAV:   5    -0.481508773658E+03   -0.18776E-02   -0.26130E-02  4504   0.685E-01    0.420E-01
DAV:   6    -0.481508613846E+03    0.15981E-03   -0.72436E-03  4280   0.398E-01    0.123E-01
DAV:   7    -0.481508680261E+03   -0.66415E-04   -0.91722E-04  4304   0.128E-01    0.736E-02
DAV:   8    -0.481508721242E+03   -0.40981E-04   -0.19111E-04  4152   0.529E-02    0.251E-02
DAV:   9    -0.481508726062E+03   -0.48199E-05   -0.33349E-05  4264   0.359E-02    0.150E-02
DAV:  10    -0.481508727734E+03   -0.16723E-05   -0.77696E-06  2768   0.181E-02
   1 F= -.48150873E+03 E0= -.48150873E+03  d E =-.120301E-12
```

```
  FREE ENERGIE OF THE ION-ELECTRON SYSTEM (eV)
  ---------------------------------------------------
  free  energy   TOTEN  =      -481.50872773 eV

  energy  without entropy=     -481.50872773  energy(sigma->0) =     -481.50872773
 POSITION                                       TOTAL-FORCE (eV/Angst)
 -----------------------------------------------------------------------------------
      3.67813      4.97126      3.30383        -0.009033     -0.014495     -0.005426
      6.84072      4.96729      3.31352        -0.008138     -0.020075     -0.004416
      0.51554      4.97523      3.29414        -0.010626     -0.015743     -0.006467
      0.44288      3.03577      0.40030         0.004760      0.005116      0.250223
      3.60546      3.03180      0.40999         0.000076      0.003113      0.002179
      6.76805      3.02784      0.41968        -0.000813      0.001739      0.000871
      1.99919      4.08965      4.08767        -0.029561      0.012521     -0.004827
      5.16178      4.08568      4.09736        -0.021287      0.013672     -0.005367
      8.32437      4.08171      4.10705        -0.033470      0.012717     -0.003835
      2.06613      2.52834      2.47375        -0.005817      0.008781     -0.008588
      5.22872      2.52437      2.48344        -0.004316      0.006476     -0.011156
      8.39131      2.52040      2.49313        -0.004312      0.006224     -0.011527
      1.98079      4.56938      6.13891        -0.012716     -0.026080      0.026179
      5.14338      4.56541      6.14860        -0.011561     -0.016332      0.021719
      8.30597      4.56144      6.15829        -0.015016     -0.016833      0.024020
      3.57825      1.16841      4.73834         0.003450     -0.006037     -0.017642
      6.74083      1.16444      4.74803         0.004062     -0.006181     -0.015804
      0.41566      1.17238      4.72865         0.007502     -0.005575     -0.015621
      3.63072      6.16514      5.42059        -0.003894      0.027997     -0.012071
      6.79331      6.16117      5.43028        -0.004450      0.028001     -0.013103
      0.46813      6.16911      5.41090        -0.005180      0.028336     -0.013850
      2.01225      4.45182      1.37573         0.010834      0.007611     -0.001011
      5.17484      4.44786      1.38542        -0.000837     -0.000467     -0.004874
     -1.15034      4.45579      1.36604        -0.010677      0.007172     -0.001457
      1.92173      1.57310      6.04251         0.014802      0.018771      0.058674
      5.08431      1.56913      6.05220         0.012934     -0.006379     -0.017127
      8.24690      1.56517      6.06189         0.009396     -0.006827     -0.016102
      3.53729      5.70322      3.77249        -0.003936      0.021462      0.002283
      6.69988      5.69925      3.78218        -0.003761      0.019979      0.008694
      0.37471      5.70718      3.76280        -0.008524      0.018075      0.001586
      2.01800      0.21919      4.45446         0.002561      0.009236     -0.011135
      5.18059      0.21522      4.46415         0.003223      0.007865     -0.011939
      8.34318      0.21126      4.47384         0.002598      0.007941     -0.011812
      0.44411      6.76638      1.24400        -0.000201     -0.000525     -0.001566
      3.60670      6.76241      1.25369        -0.000533     -0.000349     -0.001442
      6.76929      6.75844      1.26338        -0.000191     -0.000852     -0.000988
      2.03216      0.36349      3.48798         0.000163      0.007457      0.009658
      5.19475      0.35952      3.49767         0.000068      0.005991      0.010627
      8.35734      0.35556      3.50736        -0.000738      0.006044      0.010688
      3.56031      2.41164      7.98211        -0.000735     -0.020978      0.038801
      6.72289      2.40767      7.99180         0.012454     -0.008360      0.014069
      9.88548      2.40371      8.00149         0.026869     -0.013963      0.041478
      3.53431      2.92898      6.16748         0.003093      0.024492      0.045241
      6.69690      2.92502      6.17717         0.002625      0.013676      0.035857
      0.37172      2.93295      6.15779         0.013480      0.022741      0.052459
      3.57822      2.90688      3.76072         0.007165      0.029957      0.030379
      6.74081      2.90291      3.77041         0.005053      0.026389      0.029928
      0.41563      2.91085      3.75103         0.003841      0.029906      0.029410
      1.97090      1.50497      8.42957         0.000861     -0.050070      0.063279
      5.13349      1.50100      8.43926        -0.002392     -0.025465     -0.009796
      8.29608      1.49703      8.44895         0.000491     -0.025668     -0.010512
      3.51006      6.03745      8.09845         0.003568     -0.005428     -0.000384
      6.67264      6.03348      8.10814         0.002395     -0.004713     -0.001490
      0.34747      6.04142      8.08876         0.002759     -0.005564     -0.000062
      3.59011      5.80533      6.18825         0.009728     -0.000862      0.032454
      6.75270      5.80136      6.19794         0.009103      0.000256      0.032916
      0.42753      5.80930      6.17856         0.009596     -0.002402      0.031544
      1.90578      1.69144      2.42188         0.003833     -0.004839     -0.003376
      5.06836      1.68747      2.43157         0.003699     -0.002455     -0.007032
      8.23095      1.68350      2.44126         0.004082     -0.001224     -0.007399
      0.39713      7.27571      1.78946        -0.000096      0.001252      0.000794
      3.55971      7.27174      1.79915         0.000191      0.001048      0.000583
     -2.76546      7.27968      1.77977        -0.000212      0.001141      0.000183
      1.98367      1.15841      7.67350         0.004243      0.018012      0.010832
      5.14626      1.15444      7.68319        -0.000430      0.004936      0.028830
      8.30884      1.15047      7.69288         0.004088      0.005090      0.030054
      3.51290      4.57417      8.44027         0.031573      0.052413      0.085392
      6.67549      4.57020      8.44996        -0.000050      0.005073      0.026254
      0.35032      4.57814      8.43058        -0.011626      0.027799      0.071314
      1.93988      2.98905      7.29143        -0.159426     -0.022063     -0.740175
      5.09902      2.98475      7.28142        -0.017705      0.083188     -0.126320
      8.26161      2.98078      7.29111        -0.060036      0.081460     -0.118731
      3.61811      4.36804      5.00582         0.061130     -0.103930     -0.000933
      6.78070      4.36407      5.01551         0.073914     -0.085271     -0.051781
      0.45552      4.37201      4.99613         0.127763     -0.099843      0.007409
      2.01845      1.94428      4.23560        -0.011527     -0.030599      0.051021
      5.18104      1.94031      4.24529        -0.016812     -0.032658      0.041471
      8.34362      1.93634      4.25498        -0.013390     -0.032022      0.047790
 -----------------------------------------------------------------------------------
    total drift:                               -0.000498     -0.013445     -0.000149
```

## Frequencies at the wave vectors that the supercell holds, in THz

(0.333, 0.333, 0.000): 3.69i 2.04i 2.24 3.45 4.03 4.43 4.67 5.24 5.48 5.69 6.18 6.73 7.18 7.28 7.78 8.39 8.79 9.18 9.93 10.61 10.87 11.07 12.37 12.97 13.54 14.69 15.25 15.59 16.57 16.87 17.58 18.16 18.64 19.82 20.13 20.38 21.34 21.81 22.04 22.87 23.21 24.32 25.20 25.79 26.19 29.01 29.55 29.75 30.05 30.16 31.33 32.33 33.93 34.48 35.28 37.36 37.91 38.49 41.71 44.57 46.33 47.57 47.76 48.15 48.77 49.90 50.46 51.91 57.16 57.77 62.35 62.39 63.67 78.20 85.64 87.17 92.92 128.96

Further known sources of error: the form of the fit or interpolation.
